# The study of a defect in HSE06 for F1-1: Ca3Sc2P4O16

Its self-consistent runs, the preliminary ones and those for corrections included. Energies and band edges depend on the cutoff and k-points, and different programs and functionals share no zero. A gap that is reported also takes in k-points off these meshes
| Program | Functional | Cutoff (eV) | Cell | Å³/atom | k-points | Energy (eV) | Band edges on its mesh (eV) | Pressure (GPa) | Largest force (eV/Å) |
| --- | --- | --- | --- | --- | --- | --- | --- | --- | --- |
| Our DFT code | r2scan+rvv10 | 500 | Ca6Sc4P8O32 | 12.621 | 10 | −43813.46062 | 4.8221 9.8444 | 0.367 | 0.0833 |
| Our DFT code | r2scan+rvv10 | 500 | Ca6Sc4P8O32 | 12.652 | 10 | −43813.46331 | 4.7976 9.8085 | −0.000 | 0.0037 |
| Our DFT code | r2scan+rvv10 | 500 | Ca6Sc4P8O32 | 12.652 | 38 | −43813.46349 | 4.7984 9.8081 | −0.000 | 0.0038 |
| Our DFT code | r2scan (the frozen core as stored) | 500 | Ca6Sc4P8O32 | 12.652 | 10 | −43833.65210 | 4.8078 9.8180 | 0.813 | 0.0870 |
| Our DFT code | r2scan (the frozen core as stored) | 500 | Ca6Sc4P8O32 | 12.652 | 38 | −43833.65227 | 4.8086 9.8177 | 0.814 | 0.0870 |
| Our DFT code | r2scan (the frozen core as stored) | 500 | Ca6Sc4P8O32 | 12.652 | 38 | −43833.65227 | 4.8086 9.8177 |  |  |
| Our DFT code | hse06 (the frozen core as stored) | 500 | Ca6Sc4P8O32 | 12.652 | 6 | −43719.63850 | 4.0229 10.4968 |  |  |
| Our DFT code | r2scan (the frozen core as stored) | 500 | Ca6Sc4P8O32 | 12.652 | 16 | −43833.65229 | 4.8037 9.8167 | 0.813 | 0.0870 |
| VASP | r2scan | 420 | Ca6Sc4P8O32 | 12.652 | 16 | −508.50855 |  | −1.677 | 0.2840 |
| VASP | r2scan+rvv10 | 420 | Ca6Sc4P8O32 | 12.652 | 16 | −499.00305 |  | −2.586 | 0.2350 |
| Our DFT code | r2scan | 500 | Ca6Sc4P8O32 | 12.652 | 10 | −43833.68879 | 4.8114 9.8227 | 0.928 | 0.0632 |
| Our DFT code | r2scan | 500 | Ca6Sc4P8O32 | 12.652 | 38 | −43833.68897 | 4.8121 9.8224 | 0.928 | 0.0632 |
| Our DFT code | r2scan | 500 | Ca6Sc4P8O32 | 12.652 | 10 | −43833.68879 | 4.8114 9.8227 |  |  |

Its other runs
| Program | Run | Functional | Cutoff or basis | Atoms | k-mesh | Charge | Energy (eV) | Levels round the gap (eV) |
| --- | --- | --- | --- | --- | --- | --- | --- | --- |
| VASP | supercell | pbesol | 300 eV | 100 | one point |  | −794.13765 | 1.981 1.995 6.537 6.582 |
| VASP | supercell | pbesol | 300 eV | 100 | one point | +1 | −802.87435 | 2.030 2.054 6.145 6.153 |
| VASP | supercell | pbesol | 300 eV | 100 | one point | +1 | −803.15344 | 1.998 2.045 6.108 6.190 |
| VASP | supercell | pbesol | 300 eV | 100 | one point | +1 | −803.28467 | 2.073 2.092 6.064 6.129 |
| VASP | supercell | pbesol | 300 eV | 100 | one point | -1 | −790.41510 | 1.977 6.651 6.753 6.836 |
| VASP | supercell | pbesol | 300 eV | 100 | one point | -1 | −790.20574 | 1.955 6.748 6.882 6.908 |
| VASP | supercell | pbesol | 300 eV | 100 | one point | -1 | −790.42448 | 1.995 6.604 6.729 6.808 |
| VASP | supercell | pbesol | 300 eV | 100 | one point | -1 | −790.41079 | 1.978 6.656 6.762 6.841 |
| VASP | supercell | pbesol | 300 eV | 100 | one point | -1 | −790.42131 | 1.982 6.625 6.745 6.824 |
| VASP | supercell | pbesol | 300 eV | 100 | one point |  | −797.14477 | 2.002 6.194 6.525 6.630; 1.985 2.003 6.532 6.639 |
| VASP | supercell | pbesol | 300 eV | 100 | one point |  | −797.14318 | 2.011 6.209 6.502 6.609; 1.993 2.011 6.509 6.618 |
| VASP | supercell | pbesol | 300 eV | 100 | one point |  | −797.14163 | 2.002 6.189 6.495 6.603; 1.988 2.003 6.503 6.612 |
| VASP | supercell | r2scan+rvv10 | 420 eV | 100 | one point |  | −998.09312 | 1.306 1.310 6.340 6.381 |
| VASP | supercell | r2scan+rvv10 | 420 eV | 100 | one point | +1 | −1006.78467 | 1.438 1.455 5.803 5.864 |
| VASP | supercell | r2scan+rvv10 | 420 eV | 100 | one point | -1 | −994.34184 | 1.360 6.368 6.488 6.591 |
| VASP | supercell | r2scan+rvv10 | 420 eV | 100 | one point |  | −1000.98545 | 1.327 5.756 6.324 6.431; 1.323 1.327 6.328 6.438 |
| VASP | supercell | pbesol | 300 eV | 100 | one point |  | −794.13905 | 1.976 2.001 6.530 6.574 |
| VASP | supercell | hse06 | 420 eV | 100 | one point | +1 | −951.60491 | 0.661 0.679 6.419 6.509 |
| VASP | supercell | hse06 | 420 eV | 100 | one point |  | −941.39570 | 0.514 0.515 6.991 7.036 |
| VASP | supercell | hse06 | 420 eV | 100 | one point |  | −945.69223 | 0.536 5.403 6.971 7.040; 0.531 0.537 6.973 7.067 |
| VASP | supercell | hse06 | 420 eV | 100 | one point | -1 | −938.67265 | 0.594 6.454 6.901 7.020 |
